# Tests for magnetic moments: CaCu5P4O16

The nominal charges in CaCu5P4O16 are Ca +2, Cu +2, P +5 and O -2.

Our DFT code, spin-polarised r²SCAN+U with U in eV of Cu 2.53, polymorph F1 (state F1-1), seeded moments: free atoms (some lines and columns)
Crystal: 26 atoms, lattice volume = 288.484 Å³
Starting moments: Σ|m| = 5.99 μB on 13 of 26 sites
SCF iter   1: F=-47081.678831 eV  dr2=4.89e1  M=2.368 μB ∫|m|=2.528 μB
SCF iter   2: F=-47109.632799 eV  dr2=1.41e1  M=3.688 μB ∫|m|=3.846 μB
SCF iter  10: F=-47117.829914 eV  dr2=4.27e-2  M=5.000 μB ∫|m|=5.407 μB
SCF iter  18: F=-47117.876636 eV  dr2=8.77e-6  M=5.000 μB ∫|m|=5.385 μB
SCF converged after 18 iterations
Magnetization: 5.0000 μB (113.0000 up, 108.0000 down)
Absolute magnetization: 5.3149 μB (∫|ρ↑−ρ↓|, with the PAW one-centre terms)
E sigma→0 (E₀):  -47117.876636 eV

Our DFT code, spin-polarised r²SCAN+U with U in eV of Cu 2.53, polymorph F1 (state F1-1), seeded moments: nominal charges (some lines and columns)
Crystal: 26 atoms, lattice volume = 288.484 Å³
Starting moments: Σ|m| = 5.74 μB on 13 of 26 sites
SCF iter   1: dr2=3.11e1  M=4.296 μB ∫|m|=4.454 μB
SCF iter   2: dr2=1.21e1  M=5.000 μB ∫|m|=5.234 μB
SCF iter  11: F=-47117.820131 eV  dr2=4.98e-3  M=5.000 μB ∫|m|=5.391 μB
SCF iter  20: F=-47117.876649 eV  dr2=4.32e-6  M=5.000 μB ∫|m|=5.385 μB
SCF converged after 20 iterations
Magnetization: 5.0000 μB (113.0000 up, 108.0000 down)
Absolute magnetization: 5.3150 μB (∫|ρ↑−ρ↓|, with the PAW one-centre terms)
E sigma→0 (E₀):  -47117.876649 eV

Our DFT code, spin-polarised r²SCAN+U with U in eV of Cu 2.53, polymorph F1 (state F1-1), seeded moments: last state (some lines and columns)
Crystal: 26 atoms, lattice volume = 288.484 Å³
Starting moments: Σ|m| = 3.67 μB on 5 of 26 sites
SCF iter   1: dr2=3.72e1  M=3.301 μB ∫|m|=3.397 μB
SCF iter   2: dr2=1.31e1  M=5.000 μB ∫|m|=5.132 μB
SCF iter   8: dr2=1.29e-2  M=5.000 μB ∫|m|=5.380 μB
SCF iter  14: F=-47117.876650 eV  dr2=1.68e-5  M=5.000 μB ∫|m|=5.385 μB
SCF converged after 14 iterations
Magnetization: 5.0000 μB (113.0000 up, 108.0000 down)
Absolute magnetization: 5.3148 μB (∫|ρ↑−ρ↓|, with the PAW one-centre terms)
E sigma→0 (E₀):  -47117.876650 eV

Our DFT code, spin-polarised r²SCAN+U with U in eV of Cu 2.63, polymorph F3 (state F3-1), seeded moments: free atoms (some lines and columns)
Crystal: 52 atoms, lattice volume = 565.698 Å³
Starting moments: Σ|m| = 11.24 μB on 20 of 52 sites
SCF iter   1: F=-93838.972130 eV  dr2=4.37e2  M=1.978 μB ∫|m|=2.551 μB
SCF iter   2: F=-94106.135620 eV  dr2=1.50e2  M=4.009 μB ∫|m|=4.456 μB
SCF iter  10: F=-94235.388823 eV  dr2=2.95e-1  M=10.000 μB ∫|m|=10.783 μB
SCF iter  18: F=-94235.577967 eV  dr2=1.50e-5  M=10.000 μB ∫|m|=10.826 μB
SCF converged after 18 iterations
Magnetization: 10.0000 μB (226.0000 up, 216.0000 down)
Absolute magnetization: 10.7022 μB (∫|ρ↑−ρ↓|, with the PAW one-centre terms)
E sigma→0 (E₀):  -94235.577967 eV

Our DFT code, spin-polarised r²SCAN+U with U in eV of Cu 2.63, polymorph F3 (state F3-1), seeded moments: nominal charges (some lines and columns)
Crystal: 52 atoms, lattice volume = 565.698 Å³
Starting moments: Σ|m| = 10.74 μB on 20 of 52 sites
SCF iter   1: dr2=3.74e2  M=4.139 μB ∫|m|=4.566 μB
SCF iter   2: dr2=1.51e2  M=8.953 μB ∫|m|=9.311 μB
SCF iter  17: F=-94234.422377 eV  dr2=1.18e0  M=10.000 μB ∫|m|=10.889 μB
SCF iter  32: F=-94235.577941 eV  dr2=2.07e-5  M=10.000 μB ∫|m|=10.825 μB
SCF converged after 32 iterations
Magnetization: 10.0000 μB (226.0000 up, 216.0000 down)
Absolute magnetization: 10.7017 μB (∫|ρ↑−ρ↓|, with the PAW one-centre terms)
E sigma→0 (E₀):  -94235.577941 eV

Our DFT code, spin-polarised r²SCAN+U with U in eV of Cu 2.63, polymorph F3 (state F3-1), seeded moments: last state (some lines and columns)
Crystal: 52 atoms, lattice volume = 565.698 Å³
Starting moments: Σ|m| = 7.43 μB on 12 of 52 sites
SCF iter   1: dr2=3.84e2  M=2.327 μB ∫|m|=3.105 μB
SCF iter   2: dr2=1.41e2  M=4.000 μB ∫|m|=4.872 μB
SCF iter  13: F=-94235.258347 eV  dr2=3.84e-1  M=10.000 μB ∫|m|=10.691 μB
SCF iter  25: F=-94235.577984 eV  dr2=4.90e-6  M=10.000 μB ∫|m|=10.825 μB
SCF converged after 25 iterations
Magnetization: 10.0000 μB (226.0000 up, 216.0000 down)
Absolute magnetization: 10.7020 μB (∫|ρ↑−ρ↓|, with the PAW one-centre terms)
E sigma→0 (E₀):  -94235.577984 eV

Our DFT code, spin-polarised r²SCAN+U with U in eV of Cu 2.54, polymorph S29, seeded moments: free atoms (some lines and columns)
Crystal: 52 atoms, lattice volume = 577.383 Å³
Starting moments: Σ|m| = 11.2 μB on 20 of 52 sites
SCF iter   1: F=-94069.376432 eV  dr2=1.98e2  M=3.079 μB ∫|m|=3.522 μB
SCF iter   2: F=-94181.471474 eV  dr2=6.91e1  M=4.267 μB ∫|m|=4.633 μB
SCF iter   9: F=-94235.419865 eV  dr2=1.58e-1  M=10.000 μB ∫|m|=10.675 μB
SCF iter  17: F=-94235.570890 eV  dr2=1.52e-5  M=10.000 μB ∫|m|=10.719 μB
SCF converged after 17 iterations
Magnetization: 10.0000 μB (226.0000 up, 216.0000 down)
Absolute magnetization: 10.6054 μB (∫|ρ↑−ρ↓|, with the PAW one-centre terms)
E sigma→0 (E₀):  -94235.570890 eV

Our DFT code, spin-polarised r²SCAN+U with U in eV of Cu 2.54, polymorph S29, seeded moments: nominal charges (some lines and columns)
Crystal: 52 atoms, lattice volume = 577.383 Å³
Starting moments: Σ|m| = 10.7 μB on 20 of 52 sites
SCF iter   1: dr2=1.69e2  M=3.748 μB ∫|m|=4.783 μB
SCF iter   2: dr2=3.42e1  M=9.997 μB ∫|m|=10.303 μB
SCF iter  22: F=-94234.453027 eV  dr2=1.79e-1  M=10.000 μB ∫|m|=10.736 μB
SCF iter  43: F=-94235.570919 eV  dr2=2.41e-6  M=10.000 μB ∫|m|=10.718 μB
SCF converged after 43 iterations
Magnetization: 10.0000 μB (226.0000 up, 216.0000 down)
Absolute magnetization: 10.6053 μB (∫|ρ↑−ρ↓|, with the PAW one-centre terms)
E sigma→0 (E₀):  -94235.570919 eV

Our DFT code, spin-polarised r²SCAN+U with U in eV of Cu 2.54, polymorph S29, seeded moments: last state (some lines and columns)
Crystal: 52 atoms, lattice volume = 577.383 Å³
Starting moments: Σ|m| = 7.28 μB on 10 of 52 sites
SCF iter   1: dr2=1.71e2  M=3.072 μB ∫|m|=3.770 μB
SCF iter   2: dr2=3.26e1  M=9.877 μB ∫|m|=10.064 μB
SCF iter   8: dr2=4.10e-2  M=10.000 μB ∫|m|=10.691 μB
SCF iter  14: F=-94235.570902 eV  dr2=4.20e-5  M=10.000 μB ∫|m|=10.718 μB
SCF converged after 14 iterations
Magnetization: 10.0000 μB (226.0000 up, 216.0000 down)
Absolute magnetization: 10.6054 μB (∫|ρ↑−ρ↓|, with the PAW one-centre terms)
E sigma→0 (E₀):  -94235.570902 eV

Our DFT code, spin-polarised r²SCAN+U with U in eV of Cu 2.48, polymorph S35, seeded moments: free atoms (some lines and columns)
Crystal: 52 atoms, lattice volume = 570.547 Å³
Starting moments: Σ|m| = 11.42 μB on 22 of 52 sites
SCF iter   1: F=-94036.705565 eV  dr2=2.33e2  M=2.339 μB ∫|m|=3.088 μB
SCF iter   2: F=-94172.065033 eV  dr2=7.93e1  M=3.356 μB ∫|m|=3.944 μB
SCF iter  11: F=-94235.282014 eV  dr2=4.48e-1  M=10.000 μB ∫|m|=10.742 μB
SCF iter  21: F=-94235.607633 eV  dr2=1.37e-5  M=10.000 μB ∫|m|=10.729 μB
SCF converged after 21 iterations
Magnetization: 10.0000 μB (226.0000 up, 216.0000 down)
Absolute magnetization: 10.6192 μB (∫|ρ↑−ρ↓|, with the PAW one-centre terms)
E sigma→0 (E₀):  -94235.607633 eV

Our DFT code, spin-polarised r²SCAN+U with U in eV of Cu 2.48, polymorph S35, seeded moments: nominal charges (some lines and columns)
Crystal: 52 atoms, lattice volume = 570.547 Å³
Starting moments: Σ|m| = 10.92 μB on 22 of 52 sites
SCF iter   1: dr2=1.85e2  M=3.606 μB ∫|m|=5.044 μB
SCF iter   2: dr2=3.35e1  M=9.986 μB ∫|m|=10.304 μB
SCF iter  14: F=-94235.164211 eV  dr2=7.42e-2  M=10.000 μB ∫|m|=10.786 μB
SCF iter  26: F=-94235.607640 eV  dr2=6.07e-6  M=10.000 μB ∫|m|=10.729 μB
SCF converged after 26 iterations
Magnetization: 10.0000 μB (226.0000 up, 216.0000 down)
Absolute magnetization: 10.6193 μB (∫|ρ↑−ρ↓|, with the PAW one-centre terms)
E sigma→0 (E₀):  -94235.607640 eV

Our DFT code, spin-polarised r²SCAN+U with U in eV of Cu 2.48, polymorph S35, seeded moments: last state (some lines and columns)
Crystal: 52 atoms, lattice volume = 570.547 Å³
Starting moments: Σ|m| = 7.3 μB on 10 of 52 sites
SCF iter   1: dr2=1.92e2  M=2.720 μB ∫|m|=4.096 μB
SCF iter   2: dr2=3.35e1  M=9.084 μB ∫|m|=9.277 μB
SCF iter  11: F=-94235.329993 eV  dr2=4.23e-1  M=10.000 μB ∫|m|=10.725 μB
SCF iter  21: F=-94235.607637 eV  dr2=4.98e-6  M=10.000 μB ∫|m|=10.729 μB
SCF converged after 21 iterations
Magnetization: 10.0000 μB (226.0000 up, 216.0000 down)
Absolute magnetization: 10.6191 μB (∫|ρ↑−ρ↓|, with the PAW one-centre terms)
E sigma→0 (E₀):  -94235.607637 eV

Our DFT code, spin-polarised r²SCAN+U with U in eV of Cu 2.43, polymorph S42, seeded moments: free atoms (some lines and columns)
Crystal: 52 atoms, lattice volume = 577.412 Å³
Starting moments: Σ|m| = 11.76 μB on 24 of 52 sites
SCF iter   1: F=-94158.104804 eV  dr2=1.04e2  M=4.628 μB ∫|m|=4.935 μB
SCF iter   2: F=-94218.863918 eV  dr2=2.87e1  M=7.293 μB ∫|m|=7.588 μB
SCF iter  10: F=-94235.501706 eV  dr2=2.73e-2  M=10.000 μB ∫|m|=10.765 μB
SCF iter  18: F=-94235.550454 eV  dr2=1.15e-5  M=10.000 μB ∫|m|=10.721 μB
SCF converged after 18 iterations
Magnetization: 10.0000 μB (226.0000 up, 216.0000 down)
Absolute magnetization: 10.6006 μB (∫|ρ↑−ρ↓|, with the PAW one-centre terms)
E sigma→0 (E₀):  -94235.550454 eV

Our DFT code, spin-polarised r²SCAN+U with U in eV of Cu 2.43, polymorph S42, seeded moments: nominal charges (some lines and columns)
Crystal: 52 atoms, lattice volume = 577.412 Å³
Starting moments: Σ|m| = 11.26 μB on 24 of 52 sites
SCF iter   1: dr2=6.91e1  M=8.046 μB ∫|m|=8.312 μB
SCF iter   2: dr2=2.68e1  M=10.000 μB ∫|m|=10.427 μB
SCF iter  26: F=-94234.585934 eV  dr2=1.96e-1  M=10.000 μB ∫|m|=10.745 μB
SCF iter  51: F=-94235.550475 eV  dr2=2.66e-6  M=10.000 μB ∫|m|=10.720 μB
SCF converged after 51 iterations
Magnetization: 10.0000 μB (226.0000 up, 216.0000 down)
Absolute magnetization: 10.6003 μB (∫|ρ↑−ρ↓|, with the PAW one-centre terms)
E sigma→0 (E₀):  -94235.550475 eV

Our DFT code, spin-polarised r²SCAN+U with U in eV of Cu 2.43, polymorph S42, seeded moments: last state (some lines and columns)
Crystal: 52 atoms, lattice volume = 577.412 Å³
Starting moments: Σ|m| = 7.41 μB on 10 of 52 sites
SCF iter   1: dr2=7.79e1  M=6.321 μB ∫|m|=6.479 μB
SCF iter   2: dr2=2.68e1  M=10.000 μB ∫|m|=10.234 μB
SCF iter   8: dr2=2.75e-2  M=10.000 μB ∫|m|=10.709 μB
SCF iter  14: F=-94235.550468 eV  dr2=3.69e-5  M=10.000 μB ∫|m|=10.720 μB
SCF converged after 14 iterations
Magnetization: 10.0000 μB (226.0000 up, 216.0000 down)
Absolute magnetization: 10.6001 μB (∫|ρ↑−ρ↓|, with the PAW one-centre terms)
E sigma→0 (E₀):  -94235.550468 eV

Our DFT code, spin-polarised r²SCAN+U with U in eV of Cu 2.51, polymorph S44, seeded moments: free atoms (some lines and columns)
Crystal: 52 atoms, lattice volume = 579.890 Å³
Starting moments: Σ|m| = 11.42 μB on 22 of 52 sites
SCF iter   1: F=-94114.199867 eV  dr2=1.49e2  M=3.662 μB ∫|m|=4.119 μB
SCF iter   2: F=-94218.704163 eV  dr2=2.88e1  M=7.071 μB ∫|m|=7.351 μB
SCF iter   9: F=-94235.323519 eV  dr2=3.55e-1  M=10.000 μB ∫|m|=10.752 μB
SCF iter  17: F=-94235.585382 eV  dr2=2.22e-5  M=10.000 μB ∫|m|=10.741 μB
SCF converged after 17 iterations
Magnetization: 10.0000 μB (226.0000 up, 216.0000 down)
Absolute magnetization: 10.6274 μB (∫|ρ↑−ρ↓|, with the PAW one-centre terms)
E sigma→0 (E₀):  -94235.585382 eV

Our DFT code, spin-polarised r²SCAN+U with U in eV of Cu 2.51, polymorph S44, seeded moments: nominal charges (some lines and columns)
Crystal: 52 atoms, lattice volume = 579.890 Å³
Starting moments: Σ|m| = 10.92 μB on 22 of 52 sites
SCF iter   1: dr2=1.02e2  M=5.738 μB ∫|m|=6.253 μB
SCF iter   2: dr2=3.19e1  M=10.000 μB ∫|m|=10.317 μB
SCF iter  17: F=-94233.795650 eV  dr2=2.03e-1  M=10.000 μB ∫|m|=10.728 μB
SCF iter  33: F=-94235.585380 eV  dr2=9.98e-6  M=10.000 μB ∫|m|=10.741 μB
SCF converged after 33 iterations
Magnetization: 10.0000 μB (226.0000 up, 216.0000 down)
Absolute magnetization: 10.6271 μB (∫|ρ↑−ρ↓|, with the PAW one-centre terms)
E sigma→0 (E₀):  -94235.585380 eV

Our DFT code, spin-polarised r²SCAN+U with U in eV of Cu 2.51, polymorph S44, seeded moments: last state (some lines and columns)
Crystal: 52 atoms, lattice volume = 579.890 Å³
Starting moments: Σ|m| = 7.28 μB on 10 of 52 sites
SCF iter   1: dr2=9.99e1  M=5.556 μB ∫|m|=5.887 μB
SCF iter   2: dr2=2.77e1  M=10.000 μB ∫|m|=10.218 μB
SCF iter   8: dr2=2.55e-2  M=10.000 μB ∫|m|=10.724 μB
SCF iter  14: F=-94235.585386 eV  dr2=2.91e-5  M=10.000 μB ∫|m|=10.740 μB
SCF converged after 14 iterations
Magnetization: 10.0000 μB (226.0000 up, 216.0000 down)
Absolute magnetization: 10.6270 μB (∫|ρ↑−ρ↓|, with the PAW one-centre terms)
E sigma→0 (E₀):  -94235.585386 eV

Our DFT code, spin-polarised r²SCAN+U with U in eV of Cu 2.46, polymorph S47, seeded moments: free atoms (some lines and columns)
Crystal: 26 atoms, lattice volume = 287.378 Å³
Starting moments: Σ|m| = 5.89 μB on 12 of 26 sites
SCF iter   1: F=-47080.222430 eV  dr2=5.04e1  M=2.068 μB ∫|m|=2.233 μB
SCF iter   2: F=-47109.525462 eV  dr2=1.41e1  M=3.659 μB ∫|m|=3.805 μB
SCF iter  10: F=-47117.698959 eV  dr2=4.09e-2  M=5.000 μB ∫|m|=5.403 μB
SCF iter  18: F=-47117.742502 eV  dr2=9.82e-6  M=5.000 μB ∫|m|=5.380 μB
SCF converged after 18 iterations
Magnetization: 5.0000 μB (113.0000 up, 108.0000 down)
Absolute magnetization: 5.3132 μB (∫|ρ↑−ρ↓|, with the PAW one-centre terms)
E sigma→0 (E₀):  -47117.742502 eV

Our DFT code, spin-polarised r²SCAN+U with U in eV of Cu 2.46, polymorph S47, seeded moments: nominal charges (some lines and columns)
Crystal: 26 atoms, lattice volume = 287.378 Å³
Starting moments: Σ|m| = 5.64 μB on 12 of 26 sites
SCF iter   1: dr2=3.33e1  M=4.121 μB ∫|m|=4.256 μB
SCF iter   2: dr2=1.37e1  M=5.000 μB ∫|m|=5.222 μB
SCF iter  30: F=-47116.931465 eV  dr2=5.95e-2  M=5.000 μB ∫|m|=5.360 μB
SCF iter  58: F=-47116.913272 eV  dr2=1.43e-6  M=5.000 μB ∫|m|=5.376 μB
SCF converged after 58 iterations
Magnetization: 5.0000 μB (113.0000 up, 108.0000 down)
Absolute magnetization: 5.3015 μB (∫|ρ↑−ρ↓|, with the PAW one-centre terms)
E sigma→0 (E₀):  -47116.913272 eV

Our DFT code, spin-polarised r²SCAN+U with U in eV of Cu 2.46, polymorph S47, seeded moments: last state (some lines and columns)
Crystal: 26 atoms, lattice volume = 287.378 Å³
Starting moments: Σ|m| = 3.68 μB on 5 of 26 sites
SCF iter   1: dr2=3.91e1  M=3.152 μB ∫|m|=3.266 μB
SCF iter   2: dr2=1.35e1  M=5.000 μB ∫|m|=5.129 μB
SCF iter   8: dr2=1.32e-2  M=5.000 μB ∫|m|=5.374 μB
SCF iter  14: F=-47117.742520 eV  dr2=1.53e-5  M=5.000 μB ∫|m|=5.380 μB
SCF converged after 14 iterations
Magnetization: 5.0000 μB (113.0000 up, 108.0000 down)
Absolute magnetization: 5.3130 μB (∫|ρ↑−ρ↓|, with the PAW one-centre terms)
E sigma→0 (E₀):  -47117.742520 eV
